# A comparison of methods: K2Tl2Ag2Sn9Au3Cl27 (part 2 of 2)

The nominal charges in K2Tl2Ag2Sn9Au3Cl27 are K +1, Tl +1, Ag +1, Sn +2, Au +1 and Cl -1.

VASP's OUTCAR for Tl2SnCl6, relaxed in r2SCAN+D3(BJ)
  FREE ENERGIE OF THE ION-ELECTRON SYSTEM (eV)
  ---------------------------------------------------
  free  energy   TOTEN  =      -179.43951124 eV
  energy  without entropy=     -179.43951124  energy(sigma->0) =     -179.43951124
 Edisp (eV)   -1.09219
  in kB      -0.88398    -0.83376    -0.82830    -0.01262    -0.00968     0.05712
  external pressure =       -0.85 kB  Pullay stress =        0.00 kB
 VOLUME and BASIS-vectors are now :
 -----------------------------------------------------------------------------
  energy-cutoff  :      600.00
  volume of cell :      254.13
      direct lattice vectors                 reciprocal lattice vectors
     7.110901010  0.004818531 -0.010565120     0.140776673  0.000031709  0.099302399
    -0.003978832  7.110007676  0.003370260     0.000052594  0.140599678  0.099523380
    -3.547285834 -3.559132749  5.029968682     0.000295657 -0.000094140  0.198950289
  length of vectors
     7.110910492  7.110009588  7.109940060     0.172276055  0.172259036  0.198950531

VASP's OUTCAR for Tl2SnCl6, relaxed in r2SCAN+D4
  FREE ENERGIE OF THE ION-ELECTRON SYSTEM (eV)
  ---------------------------------------------------
  free  energy   TOTEN  =      -179.32646992 eV
  energy  without entropy=     -179.32646992  energy(sigma->0) =     -179.32646992
  Edisp (eV):   -0.98960
  in kB      -0.41160    -0.45633    -0.58756     0.01072     0.01441    -0.03529
  external pressure =       -0.49 kB  Pullay stress =        0.00 kB
 VOLUME and BASIS-vectors are now :
 -----------------------------------------------------------------------------
  energy-cutoff  :      600.00
  volume of cell :      244.69
      direct lattice vectors                 reciprocal lattice vectors
     7.013623469  0.002343364 -0.004491821     0.142643832  0.000107160  0.100266495
    -0.006336140  7.016847642  0.001514851     0.000016850  0.142492426  0.100647443
    -3.493340302 -3.512577242  4.973544271     0.000128823 -0.000043304  0.201123758
  length of vectors
     7.013625299  7.016850666  7.019812530     0.174357806  0.174453431  0.201123804

VASP's OUTCAR for Tl2SnCl6, relaxed in r2SCAN+rVV10
  FREE ENERGIE OF THE ION-ELECTRON SYSTEM (eV)
  ---------------------------------------------------
  free  energy   TOTEN  =      -175.62161087 eV
  energy  without entropy=     -175.62161087  energy(sigma->0) =     -175.62161087
  in kB       0.11579     0.02313    -0.00702     0.06593    -0.07475     0.03108
  external pressure =        0.04 kB  Pullay stress =        0.00 kB
 VOLUME and BASIS-vectors are now :
 -----------------------------------------------------------------------------
  energy-cutoff  :      600.00
  volume of cell :      240.29
      direct lattice vectors                 reciprocal lattice vectors
     6.965401915  0.009378801  0.000343480     0.143680289 -0.082217746 -0.057814248
     3.465462844  6.054804397  0.001839192    -0.000219667  0.165301750 -0.059000490
     3.461966103  2.040006716  5.702600109    -0.000008583 -0.000048361  0.175381116
  length of vectors
     6.965408238  6.976395372  6.976136804     0.175346145  0.175515739  0.175381123

VASP's OUTCAR for SnCl2, relaxed in r2SCAN+D3(BJ)
  FREE ENERGIE OF THE ION-ELECTRON SYSTEM (eV)
  ---------------------------------------------------
  free  energy   TOTEN  =      -162.35958711 eV
  energy  without entropy=     -162.35958711  energy(sigma->0) =     -162.35958711
 Edisp (eV)   -1.35508
  in kB       0.12742     0.29551     0.31685     0.00000     0.00000     0.00000
  external pressure =        0.25 kB  Pullay stress =        0.00 kB
 VOLUME and BASIS-vectors are now :
 -----------------------------------------------------------------------------
  energy-cutoff  :      600.00
  volume of cell :      317.52
      direct lattice vectors                 reciprocal lattice vectors
     0.000000000 -4.318316454  0.000000000    -0.000000000 -0.231571727 -0.000000000
    -7.865972940  0.000000000  0.000000000    -0.127129855 -0.000000000 -0.000000000
     0.000000000  0.000000000 -9.347727023    -0.000000000 -0.000000000 -0.106977878
  length of vectors
     4.318316454  7.865972940  9.347727023     0.231571727  0.127129855  0.106977878

VASP's OUTCAR for SnCl2, relaxed in r2SCAN+D4
  FREE ENERGIE OF THE ION-ELECTRON SYSTEM (eV)
  ---------------------------------------------------
  free  energy   TOTEN  =      -162.22489459 eV
  energy  without entropy=     -162.22489459  energy(sigma->0) =     -162.22489459
  Edisp (eV):   -1.20052
  in kB      -0.93303    -0.84401    -0.53840     0.00000     0.00000     0.00000
  external pressure =       -0.77 kB  Pullay stress =        0.00 kB
 VOLUME and BASIS-vectors are now :
 -----------------------------------------------------------------------------
  energy-cutoff  :      600.00
  volume of cell :      322.99
      direct lattice vectors                 reciprocal lattice vectors
     0.000000000 -4.319793133  0.000000000     0.000000000 -0.231492567  0.000000000
    -7.935986212  0.000000000  0.000000000    -0.126008283  0.000000000  0.000000000
     0.000000000  0.000000000 -9.421623104     0.000000000  0.000000000 -0.106138824
  length of vectors
     4.319793133  7.935986212  9.421623104     0.231492567  0.126008283  0.106138824

VASP's OUTCAR for SnCl2, relaxed in r2SCAN+rVV10
  FREE ENERGIE OF THE ION-ELECTRON SYSTEM (eV)
  ---------------------------------------------------
  free  energy   TOTEN  =      -157.66799232 eV
  energy  without entropy=     -157.66799232  energy(sigma->0) =     -157.66799232
  in kB      -0.78485    -0.73387    -0.62297     0.00000     0.00000     0.00000
  external pressure =       -0.71 kB  Pullay stress =        0.00 kB
 VOLUME and BASIS-vectors are now :
 -----------------------------------------------------------------------------
  energy-cutoff  :      600.00
  volume of cell :      314.42
      direct lattice vectors                 reciprocal lattice vectors
     0.000000000 -4.325445188  0.000000000    -0.000000000 -0.231190076 -0.000000000
    -7.822789380  0.000000000  0.000000000    -0.127831641 -0.000000000 -0.000000000
     0.000000000  0.000000000 -9.292200538    -0.000000000 -0.000000000 -0.107617135
  length of vectors
     4.325445188  7.822789380  9.292200538     0.231190076  0.127831641  0.107617135

VASP's OUTCAR for K2SnCl6, relaxed in r2SCAN+D3(BJ)
  FREE ENERGIE OF THE ION-ELECTRON SYSTEM (eV)
  ---------------------------------------------------
  free  energy   TOTEN  =      -188.49399182 eV
  energy  without entropy=     -188.49399182  energy(sigma->0) =     -188.49399182
 Edisp (eV)   -1.78967
  in kB      -0.39824    -0.37454    -0.42802     0.00000     0.00000    -0.00819
  external pressure =       -0.40 kB  Pullay stress =        0.00 kB
 VOLUME and BASIS-vectors are now :
 -----------------------------------------------------------------------------
  energy-cutoff  :      600.00
  volume of cell :      491.07
      direct lattice vectors                 reciprocal lattice vectors
     6.992664556  0.000000000  0.000298460     0.143007052  0.000000000 -0.001158881
    -0.000000000  7.068149924  0.000000000     0.000000000  0.141479738  0.000000000
     0.080515380  0.000000000  9.935676710    -0.000004296 -0.000000000  0.100647432
  length of vectors
     6.992664563  7.068149924  9.936002939     0.143011748  0.141479738  0.100647432

VASP's OUTCAR for K2SnCl6, relaxed in r2SCAN+D4
  FREE ENERGIE OF THE ION-ELECTRON SYSTEM (eV)
  ---------------------------------------------------
  free  energy   TOTEN  =      -187.89311463 eV
  energy  without entropy=     -187.89311463  energy(sigma->0) =     -187.89311463
  Edisp (eV):   -1.16571
  in kB      -0.41165    -0.28070    -0.44762     0.00000     0.00000    -0.00617
  external pressure =       -0.38 kB  Pullay stress =        0.00 kB
 VOLUME and BASIS-vectors are now :
 -----------------------------------------------------------------------------
  energy-cutoff  :      600.00
  volume of cell :      498.71
      direct lattice vectors                 reciprocal lattice vectors
     7.028527009  0.000000000  0.000935192     0.142277477  0.000000000 -0.001168625
    -0.000000000  7.122015458  0.000000000     0.000000000  0.140409692  0.000000000
     0.081832072  0.000000000  9.962873976    -0.000013355 -0.000000000  0.100372753
  length of vectors
     7.028527071  7.122015458  9.963210043     0.142282277  0.140409692  0.100372754

VASP's OUTCAR for K2SnCl6, relaxed in r2SCAN+rVV10
  FREE ENERGIE OF THE ION-ELECTRON SYSTEM (eV)
  ---------------------------------------------------
  free  energy   TOTEN  =      -182.13459749 eV
  energy  without entropy=     -182.13459749  energy(sigma->0) =     -182.13459749
  in kB      -0.04367    -0.01778     0.09034     0.00000     0.00000     0.01077
  external pressure =        0.01 kB  Pullay stress =        0.00 kB
 VOLUME and BASIS-vectors are now :
 -----------------------------------------------------------------------------
  energy-cutoff  :      600.00
  volume of cell :      486.12
      direct lattice vectors                 reciprocal lattice vectors
     6.971280523 -0.000000000  0.002307996     0.143446036  0.000000000 -0.001107244
    -0.000000000  7.030378505  0.000000000     0.000000000  0.142239852  0.000000000
     0.076561660 -0.000000000  9.918743047    -0.000033379 -0.000000000  0.100819484
  length of vectors
     6.971280905  7.030378505  9.919038528     0.143450309  0.142239852  0.100819489

VASP's OUTCAR for AgAu3, relaxed in r2SCAN+D3(BJ)
  FREE ENERGIE OF THE ION-ELECTRON SYSTEM (eV)
  ---------------------------------------------------
  free  energy   TOTEN  =      -170.38366642 eV
  energy  without entropy=     -170.37793537  energy(sigma->0) =     -170.38080089
 Edisp (eV)   -1.21959
  in kB      -1.26891    -1.26891    -1.26891     0.00000     0.00000     0.00000
  external pressure =       -1.27 kB  Pullay stress =        0.00 kB
 VOLUME and BASIS-vectors are now :
 -----------------------------------------------------------------------------
  energy-cutoff  :      600.00
  volume of cell :       68.40
      direct lattice vectors                 reciprocal lattice vectors
     4.089567801  0.000000000  0.000000000     0.244524617  0.000000000  0.000000000
     0.000000000  4.089567801  0.000000000     0.000000000  0.244524617  0.000000000
     0.000000000  0.000000000  4.089567801     0.000000000  0.000000000  0.244524617
  length of vectors
     4.089567801  4.089567801  4.089567801     0.244524617  0.244524617  0.244524617

VASP's OUTCAR for AgAu3, relaxed in r2SCAN+D4
  FREE ENERGIE OF THE ION-ELECTRON SYSTEM (eV)
  ---------------------------------------------------
  free  energy   TOTEN  =      -170.06260803 eV
  energy  without entropy=     -170.05680561  energy(sigma->0) =     -170.05970682
  Edisp (eV):   -0.89049
  in kB      -1.41453    -1.41453    -1.41453     0.00000     0.00000     0.00000
  external pressure =       -1.41 kB  Pullay stress =        0.00 kB
 VOLUME and BASIS-vectors are now :
 -----------------------------------------------------------------------------
  energy-cutoff  :      600.00
  volume of cell :       68.89
      direct lattice vectors                 reciprocal lattice vectors
     4.099372610 -0.000000000  0.000000000     0.243939767  0.000000000  0.000000000
     0.000000000  4.099372610  0.000000000     0.000000000  0.243939767 -0.000000000
     0.000000000  0.000000000  4.099372610    -0.000000000  0.000000000  0.243939767
  length of vectors
     4.099372610  4.099372610  4.099372610     0.243939767  0.243939767  0.243939767

VASP's OUTCAR for AgAu3, relaxed in r2SCAN+rVV10
  FREE ENERGIE OF THE ION-ELECTRON SYSTEM (eV)
  ---------------------------------------------------
  free  energy   TOTEN  =      -167.28102834 eV
  energy  without entropy=     -167.27526688  energy(sigma->0) =     -167.27814761
  in kB      -1.04209    -1.04209    -1.04209    -0.00000    -0.00000     0.00000
  external pressure =       -1.04 kB  Pullay stress =        0.00 kB
 VOLUME and BASIS-vectors are now :
 -----------------------------------------------------------------------------
  energy-cutoff  :      600.00
  volume of cell :       68.64
      direct lattice vectors                 reciprocal lattice vectors
     4.094350937 -0.000000000  0.000000000     0.244238956  0.000000000  0.000000000
     0.000000000  4.094350937  0.000000000     0.000000000  0.244238956 -0.000000000
     0.000000000  0.000000000  4.094350937    -0.000000000  0.000000000  0.244238956
  length of vectors
     4.094350937  4.094350937  4.094350937     0.244238956  0.244238956  0.244238956

VASP's OUTCAR for TlSn2Cl5, relaxed in r2SCAN+D3(BJ)
  FREE ENERGIE OF THE ION-ELECTRON SYSTEM (eV)
  ---------------------------------------------------
  free  energy   TOTEN  =      -286.20642333 eV
  energy  without entropy=     -286.20642333  energy(sigma->0) =     -286.20642333
 Edisp (eV)   -1.83357
  in kB      -0.52810    -0.52810    -0.43757     0.00000     0.00000     0.00000
  external pressure =       -0.50 kB  Pullay stress =        0.00 kB
 VOLUME and BASIS-vectors are now :
 -----------------------------------------------------------------------------
  energy-cutoff  :      600.00
  volume of cell :      442.98
      direct lattice vectors                 reciprocal lattice vectors
     0.000000000 -7.995981121 -0.000000000    -0.000000000 -0.125062827  0.072165480
    -7.995981121 -0.000000000 -0.000000000    -0.125062827  0.000000000 -0.072165480
     3.997990560 -3.997990560 -6.928520412     0.000000000  0.000000000 -0.144330960
  length of vectors
     7.995981121  7.995981121  8.942720623     0.144390329  0.144390329  0.144330960

VASP's OUTCAR for TlSn2Cl5, relaxed in r2SCAN+D4
  FREE ENERGIE OF THE ION-ELECTRON SYSTEM (eV)
  ---------------------------------------------------
  free  energy   TOTEN  =      -286.10324625 eV
  energy  without entropy=     -286.10324625  energy(sigma->0) =     -286.10324625
  Edisp (eV):   -1.72940
  in kB      -0.57304    -0.57304    -0.84793     0.00000     0.00000     0.00000
  external pressure =       -0.66 kB  Pullay stress =        0.00 kB
 VOLUME and BASIS-vectors are now :
 -----------------------------------------------------------------------------
  energy-cutoff  :      600.00
  volume of cell :      443.25
      direct lattice vectors                 reciprocal lattice vectors
     0.000000000 -8.005480489 -0.000000000    -0.000000000 -0.124914426  0.072292280
    -8.005480489 -0.000000000 -0.000000000    -0.124914426  0.000000000 -0.072292280
     4.002740244 -4.002740244 -6.916367795     0.000000000  0.000000000 -0.144584561
  length of vectors
     8.005480489  8.005480489  8.937561323     0.144325284  0.144325284  0.144584561

VASP's OUTCAR for TlSn2Cl5, relaxed in r2SCAN+rVV10
  FREE ENERGIE OF THE ION-ELECTRON SYSTEM (eV)
  ---------------------------------------------------
  free  energy   TOTEN  =      -279.53530651 eV
  energy  without entropy=     -279.53530651  energy(sigma->0) =     -279.53530651
  in kB      -0.21549    -0.21549    -0.17788     0.00000     0.00000     0.00000
  external pressure =       -0.20 kB  Pullay stress =        0.00 kB
 VOLUME and BASIS-vectors are now :
 -----------------------------------------------------------------------------
  energy-cutoff  :      600.00
  volume of cell :      434.51
      direct lattice vectors                 reciprocal lattice vectors
    -7.961902405 -0.000000000 -0.000000000    -0.125598123  0.000000000 -0.072946759
     0.000000000  7.961902405 -0.000000000     0.000000000  0.125598123 -0.072946759
     3.980951202 -3.980951202 -6.854314078     0.000000000 -0.000000000 -0.145893519
  length of vectors
     7.961902405  7.961902405  8.870037566     0.145245028  0.145245028  0.145893519

VASP's OUTCAR for KSn2Cl5, relaxed in r2SCAN+D3(BJ)
  FREE ENERGIE OF THE ION-ELECTRON SYSTEM (eV)
  ---------------------------------------------------
  free  energy   TOTEN  =      -201.09964989 eV
  energy  without entropy=     -201.09964989  energy(sigma->0) =     -201.09964989
 Edisp (eV)   -1.72582
  in kB      -0.69576    -0.69576    -0.68908     0.00000     0.00000     0.00000
  external pressure =       -0.69 kB  Pullay stress =        0.00 kB
 VOLUME and BASIS-vectors are now :
 -----------------------------------------------------------------------------
  energy-cutoff  :      600.00
  volume of cell :      434.33
      direct lattice vectors                 reciprocal lattice vectors
     0.000000000 -7.944994886 -0.000000000     0.000000000 -0.125865405  0.072666881
    -7.944994886  0.000000000  0.000000000    -0.125865405  0.000000000 -0.072666881
     3.972497443 -3.972497443 -6.880713693     0.000000000  0.000000000 -0.145333761
  length of vectors
     7.944994886  7.944994886  8.882887638     0.145336079  0.145336079  0.145333761

VASP's OUTCAR for KSn2Cl5, relaxed in r2SCAN+D4
  FREE ENERGIE OF THE ION-ELECTRON SYSTEM (eV)
  ---------------------------------------------------
  free  energy   TOTEN  =      -200.76763143 eV
  energy  without entropy=     -200.76763143  energy(sigma->0) =     -200.76763143
  Edisp (eV):   -1.36201
  in kB      -1.33401    -1.33401    -1.29302     0.00000    -0.00000     0.00000
  external pressure =       -1.32 kB  Pullay stress =        0.00 kB
 VOLUME and BASIS-vectors are now :
 -----------------------------------------------------------------------------
  energy-cutoff  :      600.00
  volume of cell :      447.59
      direct lattice vectors                 reciprocal lattice vectors
     0.000000000 -8.019331697 -0.000000000     0.000000000 -0.124698670  0.071839964
    -8.019331697  0.000000000  0.000000000    -0.124698670  0.000000000 -0.071839964
     4.009665848 -4.009665848 -6.959914371     0.000000000  0.000000000 -0.143679929
  length of vectors
     8.019331697  8.019331697  8.977485644     0.143912261  0.143912261  0.143679929

VASP's OUTCAR for KSn2Cl5, relaxed in r2SCAN+rVV10
  FREE ENERGIE OF THE ION-ELECTRON SYSTEM (eV)
  ---------------------------------------------------
  free  energy   TOTEN  =      -195.01269966 eV
  energy  without entropy=     -195.01269966  energy(sigma->0) =     -195.01269966
  in kB      -0.21025    -0.21025    -0.00027     0.00000     0.00000     0.00000
  external pressure =       -0.14 kB  Pullay stress =        0.00 kB
 VOLUME and BASIS-vectors are now :
 -----------------------------------------------------------------------------
  energy-cutoff  :      600.00
  volume of cell :      430.08
      direct lattice vectors                 reciprocal lattice vectors
    -0.000000000 -7.924727643  0.000000000     0.000000000 -0.126187302  0.073010946
    -7.924727643 -0.000000000  0.000000000    -0.126187302  0.000000000 -0.073010946
     3.962363821 -3.962363821 -6.848288219    -0.000000000  0.000000000 -0.146021892
  length of vectors
     7.924727643  7.924727643  8.848712089     0.145786945  0.145786945  0.146021892

VASP's OUTCAR for AgAu, relaxed in r2SCAN+D3(BJ)
  FREE ENERGIE OF THE ION-ELECTRON SYSTEM (eV)
  ---------------------------------------------------
  free  energy   TOTEN  =       -69.91360217 eV
  energy  without entropy=      -69.91121735  energy(sigma->0) =      -69.91240976
 Edisp (eV)   -0.59394
  in kB     -13.36778   -13.36778     3.04851     0.00000     0.00000     0.00000
  external pressure =       -7.90 kB  Pullay stress =        0.00 kB
 VOLUME and BASIS-vectors are now :
 -----------------------------------------------------------------------------
  energy-cutoff  :      600.00
  volume of cell :       34.07
      direct lattice vectors                 reciprocal lattice vectors
     2.895611377  0.000000000  0.000000000     0.345350211  0.000000000  0.000000000
     0.000000000  2.895611377  0.000000000     0.000000000  0.345350211  0.000000000
     0.000000000  0.000000000  4.062856073     0.000000000  0.000000000  0.246132273
  length of vectors
     2.895611377  2.895611377  4.062856073     0.345350211  0.345350211  0.246132273

VASP's OUTCAR for AgAu, relaxed in r2SCAN+D4
  FREE ENERGIE OF THE ION-ELECTRON SYSTEM (eV)
  ---------------------------------------------------
  free  energy   TOTEN  =       -69.75596929 eV
  energy  without entropy=      -69.75345835  energy(sigma->0) =      -69.75471382
  Edisp (eV):   -0.43369
  in kB     -13.87401   -13.87401     3.72398     0.00000    -0.00000     0.00000
  external pressure =       -8.01 kB  Pullay stress =        0.00 kB
 VOLUME and BASIS-vectors are now :
 -----------------------------------------------------------------------------
  energy-cutoff  :      600.00
  volume of cell :       34.33
      direct lattice vectors                 reciprocal lattice vectors
     2.906123091  0.000000000  0.000000000     0.344101048  0.000000000  0.000000000
     0.000000000  2.906123091  0.000000000     0.000000000  0.344101048  0.000000000
     0.000000000  0.000000000  4.064399211     0.000000000  0.000000000  0.246038823
  length of vectors
     2.906123091  2.906123091  4.064399211     0.344101048  0.344101048  0.246038823

VASP's OUTCAR for AgAu, relaxed in r2SCAN+rVV10
  FREE ENERGIE OF THE ION-ELECTRON SYSTEM (eV)
  ---------------------------------------------------
  free  energy   TOTEN  =       -68.35739015 eV
  energy  without entropy=      -68.35503378  energy(sigma->0) =      -68.35621196
  in kB     -12.61349   -12.61349     2.68765     0.00000    -0.00000    -0.00000
  external pressure =       -7.51 kB  Pullay stress =        0.00 kB
 VOLUME and BASIS-vectors are now :
 -----------------------------------------------------------------------------
  energy-cutoff  :      600.00
  volume of cell :       34.19
      direct lattice vectors                 reciprocal lattice vectors
     2.897797329  0.000000000  0.000000000     0.345089696  0.000000000  0.000000000
     0.000000000  2.897797329  0.000000000     0.000000000  0.345089696  0.000000000
     0.000000000  0.000000000  4.071762229     0.000000000  0.000000000  0.245593908
  length of vectors
     2.897797329  2.897797329  4.071762229     0.345089696  0.345089696  0.245593908

VASP's OUTCAR for SnCl4 gas, relaxed in r2SCAN+D3(BJ)
  FREE ENERGIE OF THE ION-ELECTRON SYSTEM (eV)
  ---------------------------------------------------
  free  energy   TOTEN  =       -54.35587482 eV
  energy  without entropy=      -54.35587482  energy(sigma->0) =      -54.35587482
 Edisp (eV)   -0.06531
  in kB      -0.02018    -0.02267    -0.02231     0.00090     0.00004     0.00011
  external pressure =       -0.02 kB  Pullay stress =        0.00 kB
 VOLUME and BASIS-vectors are now :
 -----------------------------------------------------------------------------
  energy-cutoff  :      600.00
  volume of cell :     3090.46
      direct lattice vectors                 reciprocal lattice vectors
    14.074610000  0.000000000  0.000000000     0.071049926 -0.000000000 -0.000000000
     0.000000000 14.603140000 -0.000000000     0.000000000  0.068478423 -0.000000000
     0.000000000  0.000000000 15.036290000    -0.000000000  0.000000000  0.066505767
  length of vectors
    14.074610000 14.603140000 15.036290000     0.071049926  0.068478423  0.066505767

VASP's OUTCAR for SnCl4 gas, relaxed in r2SCAN+D4
  FREE ENERGIE OF THE ION-ELECTRON SYSTEM (eV)
  ---------------------------------------------------
  free  energy   TOTEN  =       -54.34858117 eV
  energy  without entropy=      -54.34858117  energy(sigma->0) =      -54.34858117
  Edisp (eV):   -0.05802
  in kB      -0.01930    -0.02189    -0.02139     0.00088     0.00000     0.00008
  external pressure =       -0.02 kB  Pullay stress =        0.00 kB
 VOLUME and BASIS-vectors are now :
 -----------------------------------------------------------------------------
  energy-cutoff  :      600.00
  volume of cell :     3090.46
      direct lattice vectors                 reciprocal lattice vectors
    14.074610000  0.000000000  0.000000000     0.071049926 -0.000000000 -0.000000000
     0.000000000 14.603140000  0.000000000     0.000000000  0.068478423 -0.000000000
     0.000000000  0.000000000 15.036290000     0.000000000 -0.000000000  0.066505767
  length of vectors
    14.074610000 14.603140000 15.036290000     0.071049926  0.068478423  0.066505767

VASP's OUTCAR for SnCl4 gas, relaxed in r2SCAN+rVV10
  FREE ENERGIE OF THE ION-ELECTRON SYSTEM (eV)
  ---------------------------------------------------
  free  energy   TOTEN  =       -52.49651392 eV
  energy  without entropy=      -52.49651392  energy(sigma->0) =      -52.49651392
  in kB      -0.00177    -0.00476    -0.00672    -0.00004     0.00054    -0.00052
  external pressure =       -0.00 kB  Pullay stress =        0.00 kB
 VOLUME and BASIS-vectors are now :
 -----------------------------------------------------------------------------
  energy-cutoff  :      600.00
  volume of cell :     3090.46
      direct lattice vectors                 reciprocal lattice vectors
    14.074610000  0.000000000  0.000000000     0.071049926 -0.000000000 -0.000000000
     0.000000000 14.603140000 -0.000000000     0.000000000  0.068478423 -0.000000000
     0.000000000  0.000000000 15.036290000    -0.000000000  0.000000000  0.066505767
  length of vectors
    14.074610000 14.603140000 15.036290000     0.071049926  0.068478423  0.066505767

VASP's OUTCAR for KSnCl3, relaxed in r2SCAN+D3(BJ)
  FREE ENERGIE OF THE ION-ELECTRON SYSTEM (eV)
  ---------------------------------------------------
  free  energy   TOTEN  =      -239.38503123 eV
  energy  without entropy=     -239.38503123  energy(sigma->0) =     -239.38503123
 Edisp (eV)   -1.96209
  in kB       0.36552    -0.36669    -0.65956     0.00000     0.00000     0.11642
  external pressure =       -0.22 kB  Pullay stress =        0.00 kB
 VOLUME and BASIS-vectors are now :
 -----------------------------------------------------------------------------
  energy-cutoff  :      600.00
  volume of cell :      592.19
      direct lattice vectors                 reciprocal lattice vectors
     5.576897273  0.000000000 -0.005521989     0.179301613  0.000000000 -0.009656371
     0.000000000  7.178353112  0.000000000     0.000000000  0.139307719  0.000000000
     0.796621396  0.000000000 14.791840351     0.000066936  0.000000000  0.067601235
  length of vectors
     5.576900007  7.178353112 14.813276026     0.179561449  0.139307719  0.067601268

VASP's OUTCAR for KSnCl3, relaxed in r2SCAN+D4
  FREE ENERGIE OF THE ION-ELECTRON SYSTEM (eV)
  ---------------------------------------------------
  free  energy   TOTEN  =      -238.91624581 eV
  energy  without entropy=     -238.91624581  energy(sigma->0) =     -238.91624581
  Edisp (eV):   -1.45006
  in kB       0.27287    -0.58021    -0.65812     0.00000     0.00000     0.10232
  external pressure =       -0.32 kB  Pullay stress =        0.00 kB
 VOLUME and BASIS-vectors are now :
 -----------------------------------------------------------------------------
  energy-cutoff  :      600.00
  volume of cell :      609.87
      direct lattice vectors                 reciprocal lattice vectors
     5.646748617  0.000000000 -0.010110212     0.177076020  0.000000000 -0.009517824
     0.000000000  7.305269694  0.000000000     0.000000000  0.136887486  0.000000000
     0.794577073  0.000000000 14.782848509     0.000121105  0.000000000  0.067639452
  length of vectors
     5.646757668  7.305269694 14.804187339     0.177331627  0.136887486  0.067639560

VASP's OUTCAR for KSnCl3, relaxed in r2SCAN+rVV10
  FREE ENERGIE OF THE ION-ELECTRON SYSTEM (eV)
  ---------------------------------------------------
  free  energy   TOTEN  =      -231.82211618 eV
  energy  without entropy=     -231.82211618  energy(sigma->0) =     -231.82211618
  in kB       0.58620    -1.04818    -0.61987     0.00000     0.00000     0.05486
  external pressure =       -0.36 kB  Pullay stress =        0.00 kB
 VOLUME and BASIS-vectors are now :
 -----------------------------------------------------------------------------
  energy-cutoff  :      600.00
  volume of cell :      583.39
      direct lattice vectors                 reciprocal lattice vectors
     5.566114112  0.000000000  0.006311977     0.179669462  0.000000000 -0.009620757
     0.000000000  7.078180359  0.000000000     0.000000000  0.141279248  0.000000000
     0.792951354  0.000000000 14.808516854    -0.000076582  0.000000000  0.067532808
  length of vectors
     5.566117691  7.078180359 14.829731732     0.179926859  0.141279248  0.067532851

VASP's OUTCAR for KCl, relaxed in r2SCAN+D3(BJ)
  FREE ENERGIE OF THE ION-ELECTRON SYSTEM (eV)
  ---------------------------------------------------
  free  energy   TOTEN  =       -19.15694341 eV
  energy  without entropy=      -19.15694341  energy(sigma->0) =      -19.15694341
 Edisp (eV)   -0.19075
  in kB      -0.12851    -0.12851    -0.12851     0.00000     0.00000     0.00000
  external pressure =       -0.13 kB  Pullay stress =        0.00 kB
 VOLUME and BASIS-vectors are now :
 -----------------------------------------------------------------------------
  energy-cutoff  :      600.00
  volume of cell :       60.58
      direct lattice vectors                 reciprocal lattice vectors
    -0.000000000  3.117192466  3.117192466    -0.160400747  0.160400747  0.160400747
     3.117192466 -0.000000000  3.117192466     0.160400747 -0.160400747  0.160400747
     3.117192466  3.117192466 -0.000000000     0.160400747  0.160400747 -0.160400747
  length of vectors
     4.408375862  4.408375862  4.408375862     0.277822243  0.277822243  0.277822243

VASP's OUTCAR for KCl, relaxed in r2SCAN+D4
  FREE ENERGIE OF THE ION-ELECTRON SYSTEM (eV)
  ---------------------------------------------------
  free  energy   TOTEN  =       -19.05206255 eV
  energy  without entropy=      -19.05206255  energy(sigma->0) =      -19.05206255
  Edisp (eV):   -0.08383
  in kB      -0.12456    -0.12456    -0.12456    -0.00000    -0.00000     0.00000
  external pressure =       -0.12 kB  Pullay stress =        0.00 kB
 VOLUME and BASIS-vectors are now :
 -----------------------------------------------------------------------------
  energy-cutoff  :      600.00
  volume of cell :       61.46
      direct lattice vectors                 reciprocal lattice vectors
    -0.000000000  3.132171634  3.132171634    -0.159633653  0.159633653  0.159633653
     3.132171634 -0.000000000  3.132171634     0.159633653 -0.159633653  0.159633653
     3.132171634  3.132171634 -0.000000000     0.159633653  0.159633653 -0.159633653
  length of vectors
     4.429559605  4.429559605  4.429559605     0.276493598  0.276493598  0.276493598

VASP's OUTCAR for KCl, relaxed in r2SCAN+rVV10
  FREE ENERGIE OF THE ION-ELECTRON SYSTEM (eV)
  ---------------------------------------------------
  free  energy   TOTEN  =       -18.45070033 eV
  energy  without entropy=      -18.45070033  energy(sigma->0) =      -18.45070033
  in kB      -0.15716    -0.15716    -0.15716    -0.00000    -0.00000     0.00000
  external pressure =       -0.16 kB  Pullay stress =        0.00 kB
 VOLUME and BASIS-vectors are now :
 -----------------------------------------------------------------------------
  energy-cutoff  :      600.00
  volume of cell :       60.49
      direct lattice vectors                 reciprocal lattice vectors
     0.000000000  3.115702874  3.115702874    -0.160477433  0.160477433  0.160477433
     3.115702874  0.000000000  3.115702874     0.160477433 -0.160477433  0.160477433
     3.115702874  3.115702874  0.000000000     0.160477433  0.160477433 -0.160477433
  length of vectors
     4.406269261  4.406269261  4.406269261     0.277955068  0.277955068  0.277955068

VASP's OUTCAR for KTl5Cl6, relaxed in r2SCAN+D3(BJ)
  FREE ENERGIE OF THE ION-ELECTRON SYSTEM (eV)
  ---------------------------------------------------
  free  energy   TOTEN  =      -327.52729157 eV
  energy  without entropy=     -327.52729157  energy(sigma->0) =     -327.52729157
 Edisp (eV)   -1.24936
  in kB       0.11349     0.09625    -0.12392    -0.00000     0.00000    -0.00205
  external pressure =        0.03 kB  Pullay stress =        0.00 kB
 VOLUME and BASIS-vectors are now :
 -----------------------------------------------------------------------------
  energy-cutoff  :      600.00
  volume of cell :      399.43
      direct lattice vectors                 reciprocal lattice vectors
     3.949516122 -6.819137484  0.000318728     0.126594181 -0.073323056  0.044683974
     3.949516122  6.819137484  0.000318728     0.126594181  0.073323056  0.044683974
    -2.617368098  0.000000000  7.415266319    -0.000010883 -0.000000000  0.134853082
  length of vectors
     7.880311779  7.880311779  7.863637221     0.152967365  0.152967365  0.134853082

VASP's OUTCAR for KTl5Cl6, relaxed in r2SCAN+D4
  FREE ENERGIE OF THE ION-ELECTRON SYSTEM (eV)
  ---------------------------------------------------
  free  energy   TOTEN  =      -327.36865694 eV
  energy  without entropy=     -327.36865694  energy(sigma->0) =     -327.36865694
  Edisp (eV):   -1.12411
  in kB       0.11292     0.08273     0.15617     0.00000     0.00000    -0.00790
  external pressure =        0.12 kB  Pullay stress =        0.00 kB
 VOLUME and BASIS-vectors are now :
 -----------------------------------------------------------------------------
  energy-cutoff  :      600.00
  volume of cell :      402.29
      direct lattice vectors                 reciprocal lattice vectors
     3.918000727 -6.767108567  0.000399137     0.127611658 -0.073886800  0.043674098
     3.918000727  6.767108567  0.000399137     0.127611658  0.073886800  0.043674098
    -2.596326428  0.000000000  7.586224612    -0.000013428 -0.000000000  0.131813278
  length of vectors
     7.819494114  7.819494114  8.018211445     0.153790186  0.153790186  0.131813279

VASP's OUTCAR for KTl5Cl6, relaxed in r2SCAN+rVV10
  FREE ENERGIE OF THE ION-ELECTRON SYSTEM (eV)
  ---------------------------------------------------
  free  energy   TOTEN  =      -321.89123133 eV
  energy  without entropy=     -321.89123133  energy(sigma->0) =     -321.89123133
  in kB      -0.22429    -0.28730    -0.27679     0.00000    -0.00000     0.03175
  external pressure =       -0.26 kB  Pullay stress =        0.00 kB
 VOLUME and BASIS-vectors are now :
 -----------------------------------------------------------------------------
  energy-cutoff  :      600.00
  volume of cell :      382.64
      direct lattice vectors                 reciprocal lattice vectors
     3.888781450 -6.717342078  0.001797334     0.128554038 -0.074434202  0.045312176
     3.888781450  6.717342078  0.001797334     0.128554038  0.074434202  0.045312176
    -2.581093513  0.000000000  7.322755635    -0.000063106 -0.000000000  0.136538370
  length of vectors
     7.761785167  7.761785167  7.764328291     0.155305456  0.155305456  0.136538385

VASP's OUTCAR for SnCl2 gas, relaxed in r2SCAN+D3(BJ)
  FREE ENERGIE OF THE ION-ELECTRON SYSTEM (eV)
  ---------------------------------------------------
  free  energy   TOTEN  =       -39.24193677 eV
  energy  without entropy=      -39.24193677  energy(sigma->0) =      -39.24193677
 Edisp (eV)   -0.02495
  in kB      -0.02050    -0.02342    -0.03404     0.00077     0.00075     0.00052
  external pressure =       -0.03 kB  Pullay stress =        0.00 kB
 VOLUME and BASIS-vectors are now :
 -----------------------------------------------------------------------------
  energy-cutoff  :      600.00
  volume of cell :     2432.58
      direct lattice vectors                 reciprocal lattice vectors
    13.217820000  0.000000000  0.000000000     0.075655441 -0.000000000 -0.000000000
     0.000000000 13.280520000  0.000000000     0.000000000  0.075298256 -0.000000000
     0.000000000  0.000000000 13.857720000     0.000000000 -0.000000000  0.072161943
  length of vectors
    13.217820000 13.280520000 13.857720000     0.075655441  0.075298256  0.072161943

VASP's OUTCAR for SnCl2 gas, relaxed in r2SCAN+D4
  FREE ENERGIE OF THE ION-ELECTRON SYSTEM (eV)
  ---------------------------------------------------
  free  energy   TOTEN  =       -39.23829875 eV
  energy  without entropy=      -39.23829875  energy(sigma->0) =      -39.23829875
  Edisp (eV):   -0.02131
  in kB      -0.02043    -0.02330    -0.03388     0.00086     0.00073     0.00050
  external pressure =       -0.03 kB  Pullay stress =        0.00 kB
 VOLUME and BASIS-vectors are now :
 -----------------------------------------------------------------------------
  energy-cutoff  :      600.00
  volume of cell :     2432.58
      direct lattice vectors                 reciprocal lattice vectors
    13.217820000  0.000000000  0.000000000     0.075655441 -0.000000000 -0.000000000
     0.000000000 13.280520000  0.000000000     0.000000000  0.075298256 -0.000000000
     0.000000000  0.000000000 13.857720000     0.000000000 -0.000000000  0.072161943
  length of vectors
    13.217820000 13.280520000 13.857720000     0.075655441  0.075298256  0.072161943

VASP's OUTCAR for SnCl2 gas, relaxed in r2SCAN+rVV10
  FREE ENERGIE OF THE ION-ELECTRON SYSTEM (eV)
  ---------------------------------------------------
  free  energy   TOTEN  =       -37.98238497 eV
  energy  without entropy=      -37.98238497  energy(sigma->0) =      -37.98238497
  in kB      -0.01125    -0.01242    -0.02053     0.00849     0.00107     0.00067
  external pressure =       -0.01 kB  Pullay stress =        0.00 kB
 VOLUME and BASIS-vectors are now :
 -----------------------------------------------------------------------------
  energy-cutoff  :      600.00
  volume of cell :     2432.58
      direct lattice vectors                 reciprocal lattice vectors
    13.217820000  0.000000000  0.000000000     0.075655441 -0.000000000 -0.000000000
     0.000000000 13.280520000  0.000000000     0.000000000  0.075298256 -0.000000000
     0.000000000  0.000000000 13.857720000     0.000000000 -0.000000000  0.072161943
  length of vectors
    13.217820000 13.280520000 13.857720000     0.075655441  0.075298256  0.072161943
